# Phonons of Ti3PbO7 in DFT: Sr5Ti9Hg3PbO27

Calculated with VASP (r²SCAN+rVV10) and phonopy.

## The displacements

| Run | Atom | Displacement (Å) | Energy above the undisplaced cell (meV) | Restoring force over displacement (eV/Å²) | Electronic steps |
| --- | --- | --- | --- | --- | --- |
| 1 | O 1 | 0.0131 0.0151 −0.0000 | 4.14 | 16.020 | 11 |
| 2 | O 1 | −0.0028 0.0000 0.0198 | 2.36 | 10.425 | 11 |
| 3 | O 9 | 0.0131 0.0151 −0.0000 | 3.97 | 14.609 | 11 |
| 4 | O 9 | −0.0028 0.0000 0.0198 | 2.25 | 11.737 | 11 |
| 5 | O 17 | 0.0131 0.0151 −0.0000 | 4.05 | 15.354 | 11 |
| 6 | O 17 | −0.0028 0.0000 0.0198 | 2.05 | 11.030 | 11 |
| 7 | O 25 | 0.0131 0.0151 −0.0000 | 3.02 | 10.428 | 11 |
| 8 | O 25 | −0.0028 0.0000 0.0198 | 1.44 | 7.012 | 11 |
| 9 | O 33 | 0.0131 0.0151 −0.0000 | 3.59 | 13.827 | 11 |
| 10 | O 33 | −0.0028 0.0000 0.0198 | 1.16 | 5.732 | 11 |
| 11 | O 41 | 0.0131 0.0151 −0.0000 | 2.47 | 7.930 | 11 |
| 12 | O 41 | −0.0028 0.0000 0.0198 | 3.99 | 19.226 | 11 |
| 13 | O 49 | 0.0131 0.0151 −0.0000 | 2.51 | 7.894 | 11 |
| 14 | O 49 | −0.0028 0.0000 0.0198 | 4.30 | 20.792 | 11 |
| 15 | Ti 57 | 0.0131 0.0151 −0.0000 | 5.00 | 20.774 | 11 |
| 16 | Ti 57 | −0.0028 0.0000 0.0198 | 3.23 | 16.765 | 11 |
| 17 | Ti 65 | 0.0131 0.0151 −0.0000 | 5.61 | 23.277 | 11 |
| 18 | Ti 65 | −0.0028 0.0000 0.0198 | 4.27 | 20.974 | 11 |
| 19 | Ti 73 | 0.0131 0.0151 −0.0000 | 4.48 | 17.908 | 11 |
| 20 | Ti 73 | −0.0028 0.0000 0.0198 | 5.69 | 29.571 | 11 |
| 21 | Pb 81 | 0.0131 0.0151 −0.0000 | 2.08 | 5.761 | 11 |
| 22 | Pb 81 | −0.0028 0.0000 0.0198 | 1.54 | 7.386 | 11 |
| 23 | O 1 | −0.0131 −0.0151 0.0000 | 4.15 | 16.227 | 11 |
| 24 | O 1 | 0.0028 0.0000 −0.0198 | 1.96 | 11.150 | 11 |
| 25 | O 9 | −0.0131 −0.0151 0.0000 | 3.72 | 14.597 | 11 |
| 26 | O 9 | 0.0028 0.0000 −0.0198 | 2.30 | 11.011 | 11 |
| 27 | O 17 | −0.0131 −0.0151 0.0000 | 3.99 | 15.560 | 11 |
| 28 | O 17 | 0.0028 0.0000 −0.0198 | 2.25 | 10.417 | 11 |
| 29 | O 25 | −0.0131 −0.0151 0.0000 | 3.04 | 10.653 | 11 |
| 30 | O 25 | 0.0028 0.0000 −0.0198 | 1.34 | 6.828 | 11 |
| 31 | O 33 | −0.0131 −0.0151 0.0000 | 3.82 | 13.983 | 11 |
| 32 | O 33 | 0.0028 0.0000 −0.0198 | 1.08 | 5.522 | 11 |
| 33 | O 41 | −0.0131 −0.0151 0.0000 | 2.60 | 8.191 | 11 |
| 34 | O 41 | 0.0028 0.0000 −0.0198 | 3.70 | 19.292 | 11 |
| 35 | O 49 | −0.0131 −0.0151 0.0000 | 2.50 | 7.909 | 11 |
| 36 | O 49 | 0.0028 0.0000 −0.0198 | 4.42 | 22.820 | 11 |
| 37 | Ti 57 | −0.0131 −0.0151 0.0000 | 5.14 | 20.710 | 11 |
| 38 | Ti 57 | 0.0028 0.0000 −0.0198 | 3.52 | 17.043 | 11 |
| 39 | Ti 65 | −0.0131 −0.0151 0.0000 | 5.51 | 23.032 | 11 |
| 40 | Ti 65 | 0.0028 0.0000 −0.0198 | 4.04 | 20.545 | 11 |
| 41 | Ti 73 | −0.0131 −0.0151 0.0000 | 4.55 | 18.007 | 11 |
| 42 | Ti 73 | 0.0028 0.0000 −0.0198 | 5.78 | 27.872 | 11 |
| 43 | Pb 81 | −0.0131 −0.0151 0.0000 | 2.07 | 5.762 | 11 |
| 44 | Pb 81 | 0.0028 0.0000 −0.0198 | 1.52 | 7.878 | 11 |

## The run that the report quotes

```
DAV:   5    -0.139265288880E+04    0.22380E-02   -0.32726E-02 10008   0.101E+00    0.186E-01
DAV:   6    -0.139265324789E+04   -0.35908E-03   -0.79898E-03 10480   0.410E-01    0.767E-02
DAV:   7    -0.139265328794E+04   -0.40053E-04   -0.15721E-03 10088   0.173E-01    0.462E-02
DAV:   8    -0.139265334087E+04   -0.52935E-04   -0.76900E-04 10048   0.935E-02    0.334E-02
DAV:   9    -0.139265333759E+04    0.32821E-05   -0.13467E-04  8800   0.489E-02    0.187E-02
DAV:  10    -0.139265333870E+04   -0.11102E-05   -0.94643E-05  7808   0.339E-02    0.102E-02
DAV:  11    -0.139265333802E+04    0.68042E-06   -0.14023E-05  5416   0.200E-02
   1 F= -.13926533E+04 E0= -.13926533E+04  d E =-.339900E-11
```

```
  FREE ENERGIE OF THE ION-ELECTRON SYSTEM (eV)
  ---------------------------------------------------
  free  energy   TOTEN  =     -1392.65333802 eV

  energy  without entropy=    -1392.65333802  energy(sigma->0) =    -1392.65333802
 POSITION                                       TOTAL-FORCE (eV/Angst)
 -----------------------------------------------------------------------------------
      3.00743      6.65065      0.78329        -0.002125     -0.000000     -0.029172
     -3.57716     10.45102      0.78534        -0.000041      0.004312     -0.015967
     -3.57716      6.65065      0.78534        -0.000467     -0.000000     -0.014494
      3.00743     10.45102      0.78329        -0.000041     -0.004312     -0.015967
      2.05462      4.75046      9.81193        -0.004936      0.022185     -0.000424
     -4.52998      8.55083      9.81398         0.003818      0.002107      0.009801
     -4.52998      4.75046      9.81398         0.003818     -0.002107      0.009801
      2.05462      8.55083      9.81193        -0.004936     -0.022185     -0.000424
      4.31802      6.65065      4.04762        -0.003508     -0.000000      0.004054
     -2.26657     10.45102      4.04967        -0.009286      0.001928      0.002590
     -2.26657      6.65065      4.04967        -0.012422     -0.000000      0.002610
     -2.26657      2.85028      4.04967        -0.009286     -0.001928      0.002590
      0.74403      4.75046      6.54760         0.001625      0.006945      0.049140
     -5.84056      8.55083      6.54966         0.008417     -0.006886     -0.002259
      0.74403     12.35120      6.54760         0.008417      0.006886     -0.002259
      0.74403      8.55083      6.54760         0.001625     -0.006945      0.049140
      1.61605      6.65065      5.07118         0.003828     -0.000000      0.009295
      1.61605      2.85028      5.07118        -0.001519     -0.013551      0.011721
     -4.96854      6.65065      5.07323        -0.003550     -0.000000      0.008319
      1.61605     10.45102      5.07118        -0.001519      0.013551      0.011721
     -3.13859     12.35120      5.52610         0.012650     -0.005204     -0.003862
     -3.13859      8.55083      5.52610         0.002481     -0.000803     -0.005760
     -3.13859      4.75046      5.52610         0.002481      0.000803     -0.005760
      3.44600      8.55083      5.52404         0.012650      0.005204     -0.003862
      4.04541      6.65065     10.01446        -0.033407     -0.000000     -0.009388
     -2.53918     10.45102     10.01652         0.003750     -0.008282     -0.009876
     -2.53918      6.65065     10.01652         0.009528      0.000000     -0.009284
     -2.53918      2.85028     10.01652         0.003750      0.008282     -0.009876
      1.01664      4.75046      0.58076         0.001892      0.003210     -0.008210
     -5.56795      8.55083      0.58281        -0.000143     -0.000890     -0.000361
      1.01664     12.35120      0.58076        -0.000143      0.000890     -0.000361
      1.01664      8.55083      0.58076         0.001892     -0.003210     -0.008210
     -1.25152     14.25139      6.66236         0.014788     -0.000000      0.005778
     -1.25152     10.45102      6.66236         0.004672      0.000644      0.004941
     -1.25152      6.65065      6.66236        -0.011623     -0.000000      0.025029
     -1.25152      2.85028      6.66236         0.004672     -0.000644      0.004941
     -0.27103      4.75046      3.93491        -0.027237     -0.006665     -0.011813
     -0.27103      0.95009      3.93491        -0.008469     -0.000432     -0.002003
     -0.27103     12.35120      3.93491        -0.008469      0.000432     -0.002003
     -0.27103      8.55083      3.93491        -0.027237      0.006665     -0.011813
      2.64196      6.65065      7.57335        -0.015631     -0.000000      0.065479
     -3.94263     10.45102      7.57540         0.005352     -0.002320      0.004228
     -3.94263      6.65065      7.57540         0.002282     -0.000000      0.001705
      2.64196     10.45102      7.57335         0.005352      0.002320      0.004228
      2.42008      4.75046      3.02188         0.008607     -0.004778     -0.016922
     -4.16451      8.55083      3.02393        -0.004463     -0.000143      0.001106
     -4.16451      4.75046      3.02393        -0.004463      0.000143      0.001106
      2.42008      8.55083      3.02188         0.008607      0.004778     -0.016922
      0.38672      6.65065      8.73932        -0.061661     -0.000000      0.293720
      0.38672      2.85028      8.73932        -0.002713      0.001317      0.011354
     -6.19787      6.65065      8.74138        -0.000735     -0.000000      0.005036
      0.38672     10.45102      8.73932        -0.002713     -0.001317      0.011354
     -1.90927     12.35120      1.85795         0.000448      0.000926     -0.008618
     -1.90927      8.55083      1.85795        -0.001061      0.000407     -0.006724
     -1.90927      4.75046      1.85795        -0.001061     -0.000407     -0.006724
      4.67533      8.55083      1.85590         0.000448     -0.000926     -0.008618
      2.26546      6.65065      9.52589         0.141407      0.000000      0.072217
     -4.31914     10.45102      9.52794        -0.001192     -0.014747     -0.003346
     -4.31914      6.65065      9.52794        -0.005909     -0.000000     -0.000016
      2.26546     10.45102      9.52589        -0.001192      0.014747     -0.003346
      2.79659      4.75046      1.06933        -0.004715     -0.009521      0.025540
     -3.78800      8.55083      1.07138        -0.002765     -0.001900      0.003729
     -3.78800      4.75046      1.07138        -0.002765      0.001900      0.003729
      2.79659      8.55083      1.06933        -0.004715      0.009521      0.025540
      3.70737      6.65065      5.98398        -0.045148     -0.000000     -0.049842
     -2.87722     10.45102      5.98603        -0.002951      0.004059     -0.011704
     -2.87722      6.65065      5.98603         0.008285     -0.000000     -0.012477
     -2.87722      2.85028      5.98603        -0.002951     -0.004059     -0.011704
      1.35468      4.75046      4.61124        -0.007371      0.093074      0.049428
     -5.22991      8.55083      4.61329         0.003149      0.005471      0.007723
      1.35468     12.35120      4.61124         0.003149     -0.005471      0.007723
      1.35468      8.55083      4.61124        -0.007371     -0.093074      0.049428
      0.66868      6.65065      6.97125         0.109876      0.000000     -0.574168
      0.67152      2.85028      6.95145         0.003423      0.025035     -0.008287
     -5.91307      6.65065      6.95350         0.000946     -0.000000     -0.001150
      0.67152     10.45102      6.95145         0.003423     -0.025035     -0.008287
     -2.19407     12.35120      3.64582        -0.009788      0.000316      0.001190
     -2.19407      8.55083      3.64582         0.014499     -0.002909      0.001440
     -2.19407      4.75046      3.64582         0.014499      0.002909      0.001440
      4.39053      8.55083      3.64377        -0.009788     -0.000316      0.001190
     -0.18084      6.65065      1.60714        -0.004196     -0.000000      0.016966
     -0.18084      2.85028      1.60714        -0.001503      0.000351      0.008383
     -0.18084     14.25139      1.60714         0.000781     -0.000000      0.007949
     -0.18084     10.45102      1.60714        -0.001503     -0.000351      0.008383
     -1.34171     12.35120      8.99014         0.006688     -0.002169     -0.003116
     -1.34171      8.55083      8.99014        -0.036986      0.050514      0.017854
     -1.34171      4.75046      8.99014        -0.036986     -0.050514      0.017854
     -1.34171      0.95009      8.99014         0.006688      0.002169     -0.003116
 -----------------------------------------------------------------------------------
    total drift:                                0.000184      0.000000     -0.000930
```

## Frequencies at the wave vectors that the supercell holds, in THz

(0.250, 0.500, 0.000): 1.66 1.81 1.86 1.88 2.31 2.73 3.54 3.75 4.05 4.67 4.67 4.90 5.16 5.86 5.95 6.10 6.25 6.56 6.74 7.03 7.13 7.48 7.57 7.58 8.09 8.25 8.46 8.78 9.09 9.30 9.44 9.73 9.95 10.01 10.07 10.80 10.88 11.10 11.12 11.32 11.68 12.27 12.52 12.92 13.12 13.43 13.49 13.58 13.75 14.06 14.53 15.00 15.03 15.93 16.34 16.93 16.97 18.52 18.69 19.88 21.43 22.14 22.90 23.65 24.90 27.10

(0.500, 0.000, 0.000): 1.73 1.73 2.07 2.07 2.96 2.96 3.77 3.77 4.15 4.15 4.59 4.59 5.09 5.09 5.76 5.76 6.42 6.42 7.03 7.03 7.64 7.64 8.24 8.24 9.03 9.03 9.38 9.38 9.87 9.87 10.06 10.06 10.58 10.58 11.04 11.04 11.60 11.60 11.81 11.81 11.94 11.94 12.82 12.82 13.34 13.34 13.65 13.65 13.80 13.80 15.28 15.28 16.10 16.10 17.05 17.05 18.24 18.24 19.06 19.06 22.68 22.68 23.85 23.85 24.81 24.81

Further known sources of error: the phonons' missing dipole–dipole term.
